# Phonons of F1-1 in DFT: Mg2SbP3O12

Calculated with VASP (r²SCAN+rVV10) and phonopy.

## The displacements

| Run | Atom | Displacement (Å) | Energy above the undisplaced cell (meV) | Restoring force over displacement (eV/Å²) | Electronic steps |
| --- | --- | --- | --- | --- | --- |
| 1 | O 1 | 0.0101 0.0173 0.0001 | 3.61 | 18.192 | 12 |
| 2 | O 1 | −0.0004 −0.0097 0.0175 | 5.75 | 25.647 | 20 |
| 3 | O 1 | 0.0171 −0.0103 −0.0000 | 2.34 | 11.107 | 15 |
| 4 | O 3 | 0.0101 0.0173 0.0001 | 2.63 | 14.970 | 10 |
| 5 | O 3 | −0.0004 −0.0097 0.0175 | 3.17 | 15.938 | 40 |
| 6 | O 3 | 0.0171 −0.0103 −0.0000 | 4.52 | 20.730 | 12 |
| 7 | O 5 | 0.0101 0.0173 0.0001 | 3.45 | 16.660 | 12 |
| 8 | O 5 | −0.0004 −0.0097 0.0175 | 4.51 | 25.127 | 12 |
| 9 | O 5 | 0.0171 −0.0103 −0.0000 | 1.93 | 10.733 | 18 |
| 10 | O 7 | 0.0101 0.0173 0.0001 | 2.09 | 9.727 | 10 |
| 11 | O 7 | −0.0004 −0.0097 0.0175 | 4.08 | 20.659 | 15 |
| 12 | O 7 | 0.0171 −0.0103 −0.0000 | 5.74 | 29.513 | 12 |
| 13 | O 9 | 0.0101 0.0173 0.0001 | 3.46 | 17.763 | 32 |
| 14 | O 9 | −0.0004 −0.0097 0.0175 | 6.05 | 30.395 | 13 |
| 15 | O 9 | 0.0171 −0.0103 −0.0000 | 9.48 | 48.114 | 13 |
| 16 | O 11 | 0.0101 0.0173 0.0001 | 2.86 | 14.667 | 12 |
| 17 | O 11 | −0.0004 −0.0097 0.0175 | 5.05 | 24.514 | 19 |
| 18 | O 11 | 0.0171 −0.0103 −0.0000 | 10.39 | 51.221 | 12 |
| 19 | O 13 | 0.0101 0.0173 0.0001 | 11.36 | 57.334 | 23 |
| 20 | O 13 | −0.0004 −0.0097 0.0175 | 5.89 | 29.166 | 40 |
| 21 | O 13 | 0.0171 −0.0103 −0.0000 | 2.20 | 10.600 | 13 |
| 22 | O 15 | 0.0101 0.0173 0.0001 | 8.17 | 37.513 | 12 |
| 23 | O 15 | −0.0004 −0.0097 0.0175 | 3.91 | 21.254 | 11 |
| 24 | O 15 | 0.0171 −0.0103 −0.0000 | 3.93 | 17.957 | 12 |
| 25 | O 17 | 0.0101 0.0173 0.0001 | 4.34 | 21.941 | 31 |
| 26 | O 17 | −0.0004 −0.0097 0.0175 | 4.58 | 21.828 | 16 |
| 27 | O 17 | 0.0171 −0.0103 −0.0000 | 3.05 | 14.567 | 32 |
| 28 | O 19 | 0.0101 0.0173 0.0001 | 2.56 | 14.670 | 40 |
| 29 | O 19 | −0.0004 −0.0097 0.0175 | 2.60 | 13.966 | 16 |
| 30 | O 19 | 0.0171 −0.0103 −0.0000 | 4.76 | 21.439 | 40 |
| 31 | O 25 | 0.0101 0.0173 0.0001 | 2.77 | 13.707 | 10 |
| 32 | O 25 | −0.0004 −0.0097 0.0175 | 6.08 | 30.328 | 12 |
| 33 | O 25 | 0.0171 −0.0103 −0.0000 | 10.54 | 54.109 | 11 |
| 34 | O 29 | 0.0101 0.0173 0.0001 | 7.36 | 40.727 | 19 |
| 35 | O 29 | −0.0004 −0.0097 0.0175 | 4.25 | 19.536 | 14 |
| 36 | O 29 | 0.0171 −0.0103 −0.0000 | 3.10 | 16.938 | 11 |
| 37 | Mg 49 | 0.0101 0.0173 0.0001 | 1.73 | 7.689 | 12 |
| 38 | Mg 49 | −0.0004 −0.0097 0.0175 | 1.32 | 7.585 | 13 |
| 39 | Mg 49 | 0.0171 −0.0103 −0.0000 | 2.95 | 15.068 | 11 |
| 40 | Mg 51 | 0.0101 0.0173 0.0001 | 1.52 | 7.577 | 12 |
| 41 | Mg 51 | −0.0004 −0.0097 0.0175 | 1.32 | 6.583 | 13 |
| 42 | Mg 51 | 0.0171 −0.0103 −0.0000 | 3.74 | 18.699 | 13 |
| 43 | Mg 53 | 0.0101 0.0173 0.0001 | 2.46 | 12.610 | 22 |
| 44 | Mg 53 | −0.0004 −0.0097 0.0175 | 1.97 | 9.840 | 12 |
| 45 | Mg 53 | 0.0171 −0.0103 −0.0000 | 2.57 | 12.836 | 12 |
| 46 | P 57 | 0.0101 0.0173 0.0001 | 15.16 | 76.160 | 12 |
| 47 | P 57 | −0.0004 −0.0097 0.0175 | 14.70 | 72.575 | 10 |
| 48 | P 57 | 0.0171 −0.0103 −0.0000 | 12.90 | 63.691 | 12 |
| 49 | P 59 | 0.0101 0.0173 0.0001 | 10.95 | 54.913 | 12 |
| 50 | P 59 | −0.0004 −0.0097 0.0175 | 12.70 | 63.842 | 11 |
| 51 | P 59 | 0.0171 −0.0103 −0.0000 | 16.23 | 81.840 | 14 |
| 52 | P 61 | 0.0101 0.0173 0.0001 | 11.74 | 58.669 | 20 |
| 53 | P 61 | −0.0004 −0.0097 0.0175 | 12.95 | 64.443 | 14 |
| 54 | P 61 | 0.0171 −0.0103 −0.0000 | 14.30 | 70.707 | 13 |
| 55 | Sb 69 | 0.0101 0.0173 0.0001 | 7.76 | 39.068 | 12 |
| 56 | Sb 69 | −0.0004 −0.0097 0.0175 | 6.92 | 34.017 | 22 |
| 57 | Sb 69 | 0.0171 −0.0103 −0.0000 | 8.00 | 39.457 | 40 |
| 58 | O 1 | −0.0101 −0.0173 −0.0001 | 3.71 | 18.367 | 13 |
| 59 | O 1 | 0.0004 0.0097 −0.0175 | 4.25 | 24.386 | 15 |
| 60 | O 1 | −0.0171 0.0103 0.0000 | 2.11 | 11.107 | 14 |
| 61 | O 3 | −0.0101 −0.0173 −0.0001 | 3.44 | 15.512 | 18 |
| 62 | O 3 | 0.0004 0.0097 −0.0175 | 3.26 | 16.173 | 40 |
| 63 | O 3 | −0.0171 0.0103 0.0000 | 3.90 | 21.395 | 9 |
| 64 | O 5 | −0.0101 −0.0173 −0.0001 | 3.23 | 16.720 | 13 |
| 65 | O 5 | 0.0004 0.0097 −0.0175 | 5.72 | 26.065 | 24 |
| 66 | O 5 | −0.0171 0.0103 0.0000 | 2.38 | 10.743 | 12 |
| 67 | O 7 | −0.0101 −0.0173 −0.0001 | 1.75 | 9.494 | 13 |
| 68 | O 7 | 0.0004 0.0097 −0.0175 | 4.11 | 20.286 | 10 |
| 69 | O 7 | −0.0171 0.0103 0.0000 | 5.81 | 28.119 | 12 |
| 70 | O 9 | −0.0101 −0.0173 −0.0001 | 3.64 | 17.753 | 15 |
| 71 | O 9 | 0.0004 0.0097 −0.0175 | 5.83 | 28.985 | 19 |
| 72 | O 9 | −0.0171 0.0103 0.0000 | 9.18 | 45.203 | 16 |
| 73 | O 11 | −0.0101 −0.0173 −0.0001 | 3.02 | 14.753 | 12 |
| 74 | O 11 | 0.0004 0.0097 −0.0175 | 4.94 | 25.393 | 18 |
| 75 | O 11 | −0.0171 0.0103 0.0000 | 10.84 | 54.981 | 13 |
| 76 | O 13 | −0.0101 −0.0173 −0.0001 | 10.45 | 51.792 | 12 |
| 77 | O 13 | 0.0004 0.0097 −0.0175 | 6.07 | 30.584 | 40 |
| 78 | O 13 | −0.0171 0.0103 0.0000 | 2.13 | 10.928 | 11 |
| 79 | O 15 | −0.0101 −0.0173 −0.0001 | 7.44 | 40.593 | 12 |
| 80 | O 15 | 0.0004 0.0097 −0.0175 | 4.42 | 20.349 | 24 |
| 81 | O 15 | −0.0171 0.0103 0.0000 | 3.10 | 17.129 | 11 |
| 82 | O 17 | −0.0101 −0.0173 −0.0001 | 4.47 | 22.080 | 33 |
| 83 | O 17 | 0.0004 0.0097 −0.0175 | 4.10 | 21.596 | 12 |
| 84 | O 17 | −0.0171 0.0103 0.0000 | 2.74 | 14.380 | 20 |
| 85 | O 19 | −0.0101 −0.0173 −0.0001 | 3.43 | 15.233 | 40 |
| 86 | O 19 | 0.0004 0.0097 −0.0175 | 2.98 | 14.031 | 13 |
| 87 | O 19 | −0.0171 0.0103 0.0000 | 3.84 | 21.973 | 40 |
| 88 | O 25 | −0.0101 −0.0173 −0.0001 | 2.68 | 13.526 | 10 |
| 89 | O 25 | 0.0004 0.0097 −0.0175 | 5.75 | 28.850 | 12 |
| 90 | O 25 | −0.0171 0.0103 0.0000 | 10.43 | 50.775 | 22 |
| 91 | O 29 | −0.0101 −0.0173 −0.0001 | 8.29 | 37.520 | 12 |
| 92 | O 29 | 0.0004 0.0097 −0.0175 | 3.72 | 20.274 | 13 |
| 93 | O 29 | −0.0171 0.0103 0.0000 | 3.84 | 17.726 | 13 |
| 94 | Mg 49 | −0.0101 −0.0173 −0.0001 | 1.38 | 7.891 | 20 |
| 95 | Mg 49 | 0.0004 0.0097 −0.0175 | 1.65 | 7.215 | 12 |
| 96 | Mg 49 | −0.0171 0.0103 0.0000 | 3.10 | 15.192 | 12 |
| 97 | P 57 | −0.0101 −0.0173 −0.0001 | 16.35 | 81.380 | 17 |
| 98 | P 57 | 0.0004 0.0097 −0.0175 | 14.30 | 72.580 | 20 |
| 99 | P 57 | −0.0171 0.0103 0.0000 | 13.09 | 66.713 | 28 |
| 100 | P 59 | −0.0101 −0.0173 −0.0001 | 10.31 | 51.433 | 12 |
| 101 | P 59 | 0.0004 0.0097 −0.0175 | 12.94 | 64.312 | 12 |
| 102 | P 59 | −0.0171 0.0103 0.0000 | 15.88 | 78.766 | 11 |
| 103 | P 61 | −0.0101 −0.0173 −0.0001 | 12.40 | 62.064 | 12 |
| 104 | P 61 | 0.0004 0.0097 −0.0175 | 12.93 | 64.979 | 12 |
| 105 | P 61 | −0.0171 0.0103 0.0000 | 14.65 | 74.109 | 12 |
| 106 | Sb 69 | −0.0101 −0.0173 −0.0001 | 7.87 | 39.073 | 12 |
| 107 | Sb 69 | 0.0004 0.0097 −0.0175 | 6.62 | 33.840 | 11 |
| 108 | Sb 69 | −0.0171 0.0103 0.0000 | 7.80 | 39.558 | 40 |
| 109 | Mg 51 | −0.0101 −0.0173 −0.0001 | 1.52 | 7.576 | 11 |
| 110 | Mg 51 | 0.0004 0.0097 −0.0175 | 1.32 | 6.583 | 14 |
| 111 | Mg 51 | −0.0171 0.0103 0.0000 | 3.74 | 18.699 | 13 |
| 112 | Mg 53 | −0.0101 −0.0173 −0.0001 | 2.52 | 12.613 | 12 |
| 113 | Mg 53 | 0.0004 0.0097 −0.0175 | 1.93 | 9.850 | 16 |
| 114 | Mg 53 | −0.0171 0.0103 0.0000 | 2.56 | 12.834 | 23 |

## The run that the report quotes

```
DAV:  11    -0.693590180730E+03    0.92957E-04   -0.12141E-04  9768   0.845E-02    0.184E-01
DAV:  12    -0.693590167744E+03    0.12986E-04   -0.12215E-04 10608   0.488E-02    0.122E-01
DAV:  13    -0.693590149235E+03    0.18509E-04   -0.31899E-05  8864   0.446E-02    0.984E-02
DAV:  14    -0.693590135126E+03    0.14110E-04   -0.12576E-05  6920   0.303E-02    0.683E-02
DAV:  15    -0.693590127529E+03    0.75963E-05   -0.44843E-06  4912   0.262E-02    0.539E-02
DAV:  16    -0.693590125108E+03    0.24216E-05   -0.37362E-06  4768   0.260E-02    0.478E-02
DAV:  17    -0.693590123318E+03    0.17895E-05   -0.31631E-06  4720   0.231E-02
   1 F= -.69359012E+03 E0= -.69359012E+03  d E =-.139807E-29
```

```
  FREE ENERGIE OF THE ION-ELECTRON SYSTEM (eV)
  ---------------------------------------------------
  free  energy   TOTEN  =      -693.59012332 eV

  energy  without entropy=     -693.59012332  energy(sigma->0) =     -693.59012332
 POSITION                                       TOTAL-FORCE (eV/Angst)
 -----------------------------------------------------------------------------------
     11.30577     -7.10701      4.25116        -0.003124      0.005753     -0.034252
      7.54680     -0.14812      4.27102        -0.159904     -0.161448     -0.124079
     15.35537     -1.14419      1.90307        -0.004970      0.025581      0.014466
      7.54740     -1.12101      1.89231        -0.074059     -0.077345      0.053706
     11.88427     -4.88461      0.55397         0.006053     -0.011048      0.024545
      8.12530      2.07428      0.57382         0.009173     -0.007658      0.025361
     11.83908     -4.00259      2.93419         0.002046     -0.010803     -0.001894
      4.03111     -3.97941      2.92342         0.011951      0.011560     -0.000818
      5.87319      0.58943      2.59111         0.124582     -0.434045      0.142539
      9.63215     -6.36946      2.57125         0.003033      0.003067      0.000735
      2.01502      1.30897      2.23155        -0.001044      0.003873     -0.003570
      9.82300      1.28578      2.24232         0.004503      0.014274     -0.006916
      5.80286     -1.80044      3.55522        -0.520086     -0.799570      0.287176
     13.61084     -1.82362      3.56598        -0.004857      0.000108     -0.002514
     13.61675     -3.29064      1.31731        -0.029883     -0.014942      0.009523
      5.80878     -3.26746      1.30654        -0.029320      0.001613      0.022625
     11.44436     -1.12559      1.77635        -0.005064      0.007005     -0.010245
      3.63639     -1.10240      1.76558         0.006963      0.001769      0.010199
     11.24899     -6.13960      6.71611        -0.007800      0.029014      0.023103
      7.49003      0.81929      6.73597        -0.014452      0.042067      0.049208
      4.02018     -2.93555      5.51347         0.007740     -0.000240     -0.006148
     11.82815     -2.95873      5.52423         0.005590     -0.007561      0.010076
      4.21554      2.07847      0.57371         0.007145     -0.028148     -0.029093
      7.97451     -4.88042      0.55385         0.006336     -0.026545     -0.020204
      9.69735     -0.42214      0.10811         0.004633     -0.006537     -0.004750
      1.88938     -0.39896      0.09734         0.009596     -0.005439     -0.000497
      5.76718     -3.63899      7.18170        -0.010768      0.008717     -0.003589
     13.57516     -3.66218      7.19247        -0.008320      0.006688      0.006340
      9.66543     -2.76367      1.10314         0.033025      0.021478     -0.004671
      5.90647      4.19522      1.12300         0.030282      0.022866     -0.003239
      5.79910     -1.29746      6.18668        -0.047165     -0.034697     -0.007078
      9.55807     -8.25635      6.16682        -0.030681     -0.021802      0.004845
      3.58026      0.82348      6.73585        -0.006573      0.010670     -0.028087
      7.33923     -6.13541      6.71599        -0.004157      0.013103     -0.022756
      3.62545     -0.05854      4.35562         0.006368     -0.004563     -0.002457
     11.43342     -0.08173      4.36639         0.001314      0.011173     -0.000574
      4.15877      3.04588      3.03865         0.001767     -0.000857      0.032594
      7.91774     -3.91301      3.01880        -0.008375     -0.000358      0.035520
      0.10916     -2.91694      5.38674         0.002986     -0.020793     -0.013148
      7.91713     -2.94013      5.39751        -0.001597     -0.038513     -0.023191
     13.44951     -5.37010      5.05826         0.003482     -0.006946      0.002146
      5.64154     -5.34692      5.04750         0.004605      0.001971      0.004153
      9.59135     -4.65056      4.69871        -0.003961     -0.002575     -0.002824
      5.83238      2.30833      4.71857        -0.008801      0.010278      0.000850
      1.84778     -0.77049      5.97250         0.031789      0.015960     -0.011345
      9.65576     -0.79368      5.98327         0.049245      0.019306     -0.002760
      9.66167     -2.26070      3.73460         0.002919     -0.006433      0.000699
      1.85370     -2.23751      3.72383         0.010309      0.005898      0.000745
      3.90759      0.83333      2.50028         0.013044      0.002535      0.003464
     11.71556      0.81014      2.51104        -0.003714     -0.012923      0.006579
      0.00000      0.00000      0.00000         0.000608      0.000428     -0.000521
      7.80797     -0.02318      0.01077        -0.004124      0.006159      0.005164
      3.82828     -2.01898      3.63952        -0.070235     -0.019881      0.008114
     11.63625     -2.04216      3.65029        -0.001038      0.001652      0.000703
     11.55694     -4.89446      4.78954         0.001062      0.009219     -0.005918
      3.74897     -4.87128      4.77877        -0.012239     -0.024642     -0.019151
      6.56426     -0.64191      3.08070         0.631831      1.530836     -0.330187
     10.33331     -7.58353      3.06092         0.002267      0.009401     -0.003609
     12.76404     -4.49570      1.84207         0.001035     -0.003920      0.001861
      9.00507      2.46320      1.86193        -0.020096     -0.041922     -0.001087
     10.52125     -1.53105      0.64756         0.000183      0.002873      0.002599
      2.71328     -1.50787      0.63679        -0.002075     -0.005672     -0.025168
      4.94329     -2.53009      6.64226         0.004312     -0.006966      0.027935
     12.75126     -2.55327      6.65303         0.002008     -0.005286     -0.003362
      2.70049      0.43456      5.44775        -0.005946      0.006666      0.008706
      6.45946     -6.52433      5.42789        -0.014148     -0.008282     -0.002388
      8.89019     -3.43650      4.20904         0.014711     -0.007798      0.017671
      5.13122      3.52239      4.22890         0.001155     -0.026162      0.005423
      3.97880      3.94271      1.26046        -0.002934      0.001594     -0.000573
      7.73776     -3.01618      1.24060         0.034806     -0.010560     -0.049729
     11.48574     -8.00385      6.02936         0.001981     -0.007741      0.004746
      7.72677     -1.04496      6.04922         0.025073      0.045468     -0.041726
 -----------------------------------------------------------------------------------
    total drift:                                0.000149     -0.000409     -0.000123
```

## Frequencies at the wave vectors that the supercell holds, in THz

(0.500, 0.500, 0.000): 2.50 2.96 3.01 3.60 3.81 3.95 4.32 4.47 4.65 4.78 4.84 5.30 5.36 5.46 5.55 5.65 5.71 5.76 6.02 6.40 6.42 6.74 6.86 6.90 7.45 7.47 7.58 7.64 7.64 7.94 7.96 8.15 8.40 8.55 8.56 8.72 8.89 9.06 9.28 9.45 9.68 9.70 10.10 10.21 10.43 10.65 10.76 10.77 11.13 11.80 11.94 12.22 12.88 12.93 13.58 13.60 13.75 14.04 14.28 14.30 14.56 14.77 15.35 15.45 15.48 15.97 15.98 16.07 16.17 16.30 16.70 16.85 17.16 17.30 17.33 17.62 17.84 17.90 19.29 19.40 19.93 20.16 20.64 20.83 24.01 24.38 25.31 25.74 26.25 26.97 27.33 27.80 29.11 29.28 29.79 30.26 32.41 32.44 33.25 33.34 34.19 34.28 36.98 37.19 37.86 38.12 38.48 38.74
